# Local structure and the atoms' vibrations: Nb2V6SnO21, polymorph S2585

The nominal charges in Nb2V6SnO21 are Nb +5, V +5, Sn +2 and O -2.

Local structure and the atoms' vibrations of polymorph S2585: near contacts, from the learned potential's harmonic phonons
| Pair | Contacts in the primitive cell | Mean length (Å) | Static variance (Å²) | Thermal σ² at 20 K (Å²) | At 300 K | Range of lengths (Å) | Range of σ² at 300 K |
| --- | --- | --- | --- | --- | --- | --- | --- |
| V–O | 52 | 1.786 | 0.0128 | 0.0022 | 0.0028 | 1.644 to 2.036 | 0.0016 to 0.0059 |
| Nb–O | 24 | 1.999 | 0.0201 | 0.0025 | 0.0038 | 1.787 to 2.233 | 0.0017 to 0.0064 |
| Sn–O | 12 | 2.046 | 0.0022 | 0.0024 | 0.0034 | 1.957 to 2.100 | 0.0023 to 0.0043 |

The atoms' vibrations in S2585, where β is the reduced partition function ratio for a nominal isotope one unit heavier than the element's mean mass
| Element | Kinetic energy at 300 K (meV) | Mean force constant (N/m) | 1000 ln β per mass unit at 300 K | At 600 K |
| --- | --- | --- | --- | --- |
| O | 55.21 | 248 | 37.39 | 10.57 |
| V | 51.89 | 620 | 9.76 | 2.73 |
| Nb | 45.09 | 515 | 2.60 | 0.70 |
| Sn | 42.72 | 396 | 1.27 | 0.33 |

Limits and warnings
The motion is harmonic, so the peaks are symmetric. These values have no error bar of their own.
The potential has no spins, so magnetic order, its heat capacity and its coupling to the lattice are left out.
No separate long-range electric term is added to the phonons, so the splitting of longitudinal from transverse optical modes is missing at Γ and rough near it.
The list of V–O contacts stops at a gap after 2.036 Å. The next, at 2.210 Å, is still a close one, so the count doesn't give the coordination number.

Wall time and hardware
The phonons, the pair distributions and the neutron spectra together, in the learned potential, for S2585 (60 atoms in the cell): 146 s on one H100 and 20 CPU cores, both shared with up to five other calculations.
